# Phonons of Ac3Sn5 in DFT: AcV9Sn2

Calculated with VASP (r²SCAN+rVV10) and phonopy.

## The displacements

| Run | Atom | Displacement (Å) | Energy above the undisplaced cell (meV) | Restoring force over displacement (eV/Å²) | Electronic steps |
| --- | --- | --- | --- | --- | --- |
| 1 | Sn 1 | −0.0060 −0.0146 0.0123 | 1.95 | 5.072 | 15 |
| 2 | Sn 7 | −0.0077 −0.0185 0.0000 | 1.58 | 3.070 | 15 |
| 3 | Sn 7 | 0.0000 0.0000 0.0200 | 1.49 | 5.321 | 40 |
| 4 | Sn 19 | 0.0140 −0.0000 0.0143 | 0.21 | 4.469 | 15 |
| 5 | Sn 19 | −0.0077 −0.0185 0.0000 | −0.38 | 3.918 | 15 |
| 6 | Ac 31 | −0.0060 −0.0146 0.0123 | 0.83 | 5.701 | 16 |
| 7 | Ac 37 | −0.0077 −0.0185 0.0000 | 0.84 | 4.030 | 16 |
| 8 | Ac 37 | 0.0000 0.0000 0.0200 | 1.34 | 5.506 | 14 |
| 9 | Sn 1 | 0.0060 0.0146 −0.0123 | −0.16 | 4.803 | 15 |
| 10 | Sn 7 | 0.0077 0.0185 0.0000 | −0.51 | 3.276 | 13 |
| 11 | Sn 7 | 0.0000 0.0000 −0.0200 | 0.67 | 5.343 | 40 |
| 12 | Sn 19 | −0.0140 0.0000 −0.0143 | 1.34 | 4.214 | 14 |
| 13 | Sn 19 | 0.0077 0.0185 0.0000 | 1.86 | 4.346 | 16 |
| 14 | Ac 31 | 0.0060 0.0146 −0.0123 | 1.24 | 5.708 | 13 |
| 15 | Ac 37 | 0.0077 0.0185 0.0000 | 0.72 | 4.800 | 15 |
| 16 | Ac 37 | 0.0000 0.0000 −0.0200 | 0.23 | 3.293 | 16 |

## The run that the report quotes

```
DAV:   8    -0.199610124186E+04   -0.95591E-04   -0.17297E-03 14112   0.256E-01    0.673E-02
DAV:   9    -0.199610116037E+04    0.81495E-04   -0.37001E-04 11976   0.326E-01    0.285E-02
DAV:  10    -0.199610108139E+04    0.78977E-04   -0.16722E-04 13920   0.164E-01    0.153E-02
DAV:  11    -0.199610111752E+04   -0.36133E-04   -0.72145E-05 10688   0.744E-02    0.886E-03
DAV:  12    -0.199610111168E+04    0.58415E-05   -0.10922E-05  6744   0.249E-02    0.734E-03
DAV:  13    -0.199610110108E+04    0.10602E-04   -0.15654E-06  4880   0.415E-02    0.472E-03
DAV:  14    -0.199610110060E+04    0.47691E-06   -0.25380E-06  4952   0.214E-02
   1 F= -.19961011E+04 E0= -.19960097E+04  d E =-.182785E+00
```

```
  FREE ENERGIE OF THE ION-ELECTRON SYSTEM (eV)
  ---------------------------------------------------
  free  energy   TOTEN  =     -1996.10110060 eV

  energy  without entropy=    -1995.91831595  energy(sigma->0) =    -1996.00970828
 POSITION                                       TOTAL-FORCE (eV/Angst)
 -----------------------------------------------------------------------------------
      0.00000    -12.61769      8.20638         0.024638      0.068807      0.016578
     -0.00000     -3.99490      8.20638         0.008455      0.068140      0.000434
      5.36499     -8.30630      8.20638         0.009896      0.067165     -0.000227
      5.36499     -0.31650      2.73546        -0.025484     -0.066705      0.017535
     -0.00000     -4.62790      2.73546        -0.009878     -0.067311     -0.000060
      5.36499     -8.93930      2.73546        -0.008207     -0.067217      0.000670
     -0.00000    -10.17115      6.04568        -0.006020      0.051354     -0.024463
     -0.00000     -1.54835      6.04568        -0.006148      0.051064     -0.025905
      5.36499     -5.85975      6.04568        -0.005594      0.051346     -0.026058
      5.36499     -2.76305      4.89616         0.005602     -0.051168      0.026289
      0.00000     -7.07444      4.89616         0.005540     -0.051567      0.024733
      5.36499    -11.38584      4.89616         0.005935     -0.051454      0.025942
     -0.00000    -10.17115     10.36708        -0.000918      0.046768      0.025253
     -0.00000     -1.54835     10.36708        -0.010580      0.052326      0.024791
      5.36499     -5.85975     10.36708        -0.005184      0.051851      0.025892
      5.36499     -2.76305      0.57476         0.000975     -0.056001     -0.025496
      0.00000     -7.07444      0.57476         0.005276     -0.051207     -0.024752
      5.36499    -11.38584      0.57476         0.010809     -0.050148     -0.025991
      2.16894    -10.47193      8.20638         0.037018     -0.073012      0.006428
      2.16894     -1.84914      8.20638         0.041977     -0.067378     -0.001200
      7.53394     -6.16054      8.20638         0.039418     -0.066769      0.000396
      7.53394     -2.46226      2.73546         0.052036      0.049475      0.006811
      2.16894     -6.77366      2.73546         0.049404      0.056187      0.000155
     -3.19605    -11.08506      2.73546         0.045445      0.054664     -0.001371
      3.19605     -2.46226      2.73546        -0.039803      0.065432     -0.000509
     -2.16894     -6.77366      2.73546        -0.039303      0.066328     -0.000038
      3.19605    -11.08506      2.73546        -0.034197      0.079726      0.019814
     -2.16894    -10.47193      8.20638        -0.048719     -0.057923     -0.000722
      8.56104     -1.84914      8.20638        -0.053219     -0.043205      0.018809
      3.19605     -6.16054      8.20638        -0.049528     -0.056602     -0.000354
      5.36499     -3.07719      8.20638         0.000561     -0.009305      0.002043
      0.00000     -7.38859      8.20638        -0.000549     -0.011321      0.000570
      5.36499    -11.69999      8.20638        -0.003094     -0.011958      0.003478
      0.00000     -9.85700      2.73546        -0.000363      0.013216      0.001958
     -0.00000     -1.23421      2.73546         0.003044      0.011193      0.004139
      5.36499     -5.54560      2.73546         0.000658      0.012312      0.000629
      7.51802     -0.00000      0.02000         0.039094     -0.013064     -0.110117
      2.15303     -4.31140      0.00000         0.039445     -0.008777     -0.021571
     -3.21197     -8.62280      0.00000         0.037709     -0.008563     -0.021558
      7.51802     -0.00000      5.47092         0.038680     -0.007880      0.019798
      2.15303     -4.31140      5.47092         0.039134     -0.008808      0.022338
     -3.21197     -8.62280      5.47092         0.038240     -0.008926      0.022320
      3.21197     -0.00000      0.00000        -0.038787      0.008099      0.018923
      8.57696     -4.31140      0.00000        -0.038776      0.008565      0.022867
      3.21197     -8.62280      0.00000        -0.038643      0.008595      0.022913
      3.21197     -0.00000      5.47092        -0.038672      0.007221     -0.024424
      8.57696     -4.31140      5.47092        -0.038822      0.008523     -0.024067
      3.21197     -8.62280      5.47092        -0.038498      0.007912     -0.023619
 -----------------------------------------------------------------------------------
    total drift:                                0.000274      0.000346      0.000261
```

## Frequencies at the wave vectors that the supercell holds, in THz

(0.333, −0.333, 0.000): 1.03 1.11 1.15 1.35 1.44 1.49 1.51 1.53 1.55 1.68 1.71 1.83 1.83 1.95 1.97 2.01 2.02 2.13 2.28 2.30 2.31 2.33 2.47 2.60 2.62 2.68 2.73 2.77 2.80 2.83 2.87 2.92 3.07 3.10 3.25 3.26 3.26 3.36 3.42 3.48 3.57 3.58 3.77 3.79 3.91 3.93 4.27 4.37
